# A comparison of methods: Au5I4Cl

The nominal charges in Au5I4Cl are Au +1, I -1 and Cl -1.

VASP's OUTCAR for polymorph F1, relaxed in r2SCAN+D3(BJ)
  FREE ENERGIE OF THE ION-ELECTRON SYSTEM (eV)
  ---------------------------------------------------
  free  energy   TOTEN  =     -1427.03375182 eV
  energy  without entropy=    -1427.03375182  energy(sigma->0) =    -1427.03375182
 Edisp (eV)   -6.70404
  in kB      -1.04531    -1.12299    -0.67546    -0.07751     0.26516     0.09751
  external pressure =       -0.95 kB  Pullay stress =        0.00 kB
 VOLUME and BASIS-vectors are now :
 -----------------------------------------------------------------------------
  energy-cutoff  :      600.00
  volume of cell :     1248.22
      direct lattice vectors                 reciprocal lattice vectors
     9.468250920 -0.007970551 -0.002809306     0.105621664  0.001476223  0.014471215
    -0.134671861  9.692011690 -0.005756624     0.000095650  0.103196653  0.029581508
    -1.809560791 -3.898273650 13.605184496     0.000021850  0.000043969  0.073516897
  length of vectors
     9.468254692  9.692948997 14.267869247     0.106618625  0.107352802  0.073516913

VASP's OUTCAR for polymorph F1, relaxed in r2SCAN+D4
  FREE ENERGIE OF THE ION-ELECTRON SYSTEM (eV)
  ---------------------------------------------------
  free  energy   TOTEN  =     -1425.64164190 eV
  energy  without entropy=    -1425.64164190  energy(sigma->0) =    -1425.64164190
  Edisp (eV):   -5.21304
  in kB      -0.94810    -0.95446    -0.70202    -0.08983     0.22183     0.07793
  external pressure =       -0.87 kB  Pullay stress =        0.00 kB
 VOLUME and BASIS-vectors are now :
 -----------------------------------------------------------------------------
  energy-cutoff  :      600.00
  volume of cell :     1269.73
      direct lattice vectors                 reciprocal lattice vectors
     9.506466405 -0.012379906 -0.002937338     0.105197965  0.001515538  0.014352810
    -0.139686040  9.738315177 -0.004466244     0.000142806  0.102702664  0.029323153
    -1.815239134 -3.914164664 13.717978019     0.000022572  0.000033762  0.072909661
  length of vectors
     9.506474919  9.739317975 14.380497177     0.106183388  0.106806858  0.072909672

VASP's OUTCAR for polymorph F1, relaxed in r2SCAN+rVV10
  FREE ENERGIE OF THE ION-ELECTRON SYSTEM (eV)
  ---------------------------------------------------
  free  energy   TOTEN  =     -1404.59839643 eV
  energy  without entropy=    -1404.59839643  energy(sigma->0) =    -1404.59839643
  in kB      -1.90545    -2.00743    -0.99043    -0.07069     0.19658     0.04208
  external pressure =       -1.63 kB  Pullay stress =        0.00 kB
 VOLUME and BASIS-vectors are now :
 -----------------------------------------------------------------------------
  energy-cutoff  :      600.00
  volume of cell :     1242.62
      direct lattice vectors                 reciprocal lattice vectors
     9.422458089 -0.012278490  0.001760452     0.106128378  0.001259252  0.014350774
    -0.113378178  9.623754537 -0.005998906     0.000129969  0.103929305  0.029236064
    -1.807579612 -3.853258036 13.705721720    -0.000013575  0.000045327  0.072973182
  length of vectors
     9.422466253  9.624424241 14.351367510     0.107101649  0.107963257  0.072973197

VASP's OUTCAR for polymorph F2, relaxed in r2SCAN+D3(BJ)
  FREE ENERGIE OF THE ION-ELECTRON SYSTEM (eV)
  ---------------------------------------------------
  free  energy   TOTEN  =      -713.48004065 eV
  energy  without entropy=     -713.48004065  energy(sigma->0) =     -713.48004065
 Edisp (eV)   -3.34321
  in kB      -0.90073    -0.65873    -1.40466     0.00000     0.00000    -0.52136
  external pressure =       -0.99 kB  Pullay stress =        0.00 kB
 VOLUME and BASIS-vectors are now :
 -----------------------------------------------------------------------------
  energy-cutoff  :      600.00
  volume of cell :      625.84
      direct lattice vectors                 reciprocal lattice vectors
    -0.000000000  5.843913920 -0.000000000     0.043361965  0.171118195  0.002159152
    -0.462454819 -0.000000000  9.287418745     0.000549530  0.000000000  0.107699907
    11.533773053 -2.921956960 -0.058850100     0.086723930  0.000000000  0.004318304
  length of vectors
     5.843913920  9.298925282 11.898286290     0.176539963  0.107701309  0.086831376

VASP's OUTCAR for polymorph F2, relaxed in r2SCAN+D4
  FREE ENERGIE OF THE ION-ELECTRON SYSTEM (eV)
  ---------------------------------------------------
  free  energy   TOTEN  =      -712.78731034 eV
  energy  without entropy=     -712.78731034  energy(sigma->0) =     -712.78731034
  Edisp (eV):   -2.59648
  in kB      -1.03375    -1.18705    -1.44922     0.00000     0.00000    -0.35394
  external pressure =       -1.22 kB  Pullay stress =        0.00 kB
 VOLUME and BASIS-vectors are now :
 -----------------------------------------------------------------------------
  energy-cutoff  :      600.00
  volume of cell :      637.65
      direct lattice vectors                 reciprocal lattice vectors
     0.000000000  5.877235597 -0.000000000     0.043088867  0.170148020  0.002114501
    -0.458825564 -0.000000000  9.349855072     0.000471132  0.000000000  0.106976649
    11.606433822 -2.938617798 -0.051115429     0.086177734  0.000000000  0.004229001
  length of vectors
     5.877235597  9.361106279 11.972777180     0.175531964  0.106977687  0.086281437

VASP's OUTCAR for polymorph F2, relaxed in r2SCAN+rVV10
  FREE ENERGIE OF THE ION-ELECTRON SYSTEM (eV)
  ---------------------------------------------------
  free  energy   TOTEN  =      -702.27597923 eV
  energy  without entropy=     -702.27597923  energy(sigma->0) =     -702.27597923
  in kB      -1.25016    -1.14156    -1.75616    -0.00000    -0.00000    -0.50459
  external pressure =       -1.38 kB  Pullay stress =        0.00 kB
 VOLUME and BASIS-vectors are now :
 -----------------------------------------------------------------------------
  energy-cutoff  :      600.00
  volume of cell :      622.31
      direct lattice vectors                 reciprocal lattice vectors
     0.000000000  5.821684940  0.000000000     0.043409511  0.171771576  0.002676794
    -0.572277193  0.000000000  9.280607899    -0.001834837 -0.000000000  0.107638419
    11.506118593 -2.910842470  0.196136792     0.086819022 -0.000000000  0.005353587
  length of vectors
     5.821684940  9.298235540 11.870224876     0.177192058  0.107654057  0.086983927

VASP's OUTCAR for polymorph S480, relaxed in r2SCAN+D3(BJ)
  FREE ENERGIE OF THE ION-ELECTRON SYSTEM (eV)
  ---------------------------------------------------
  free  energy   TOTEN  =      -713.42337666 eV
  energy  without entropy=     -713.42337666  energy(sigma->0) =     -713.42337666
 Edisp (eV)   -3.36733
  in kB      -0.91223    -1.06778    -0.98038     0.00000     0.00000     0.00000
  external pressure =       -0.99 kB  Pullay stress =        0.00 kB
 VOLUME and BASIS-vectors are now :
 -----------------------------------------------------------------------------
  energy-cutoff  :      600.00
  volume of cell :      621.54
      direct lattice vectors                 reciprocal lattice vectors
     3.008864230 -3.058395742 -0.000000000     0.166175660 -0.163484402  0.000000000
     3.008864230  3.058395742 -0.000000000     0.166175660  0.163484402 -0.000000000
     0.000000000  0.000000000 33.770666564     0.000000000  0.000000000  0.029611497
  length of vectors
     4.290343631  4.290343631 33.770666564     0.233112633  0.233112633  0.029611497

VASP's OUTCAR for polymorph S480, relaxed in r2SCAN+D4
  FREE ENERGIE OF THE ION-ELECTRON SYSTEM (eV)
  ---------------------------------------------------
  free  energy   TOTEN  =      -712.72189993 eV
  energy  without entropy=     -712.72189993  energy(sigma->0) =     -712.72189993
  Edisp (eV):   -2.62389
  in kB      -0.71179    -0.81895    -0.81641     0.00000     0.00000     0.00000
  external pressure =       -0.78 kB  Pullay stress =        0.00 kB
 VOLUME and BASIS-vectors are now :
 -----------------------------------------------------------------------------
  energy-cutoff  :      600.00
  volume of cell :      630.50
      direct lattice vectors                 reciprocal lattice vectors
     3.020585795 -3.072756760 -0.000000000     0.165530806 -0.162720332  0.000000000
     3.020585795  3.072756760 -0.000000000     0.165530806  0.162720332 -0.000000000
     0.000000000  0.000000000 33.965221566     0.000000000  0.000000000  0.029441881
  length of vectors
     4.308801765  4.308801765 33.965221566     0.232117113  0.232117113  0.029441881

VASP's OUTCAR for polymorph S480, relaxed in r2SCAN+rVV10
  FREE ENERGIE OF THE ION-ELECTRON SYSTEM (eV)
  ---------------------------------------------------
  free  energy   TOTEN  =      -702.20460008 eV
  energy  without entropy=     -702.20460008  energy(sigma->0) =     -702.20460008
  in kB      -1.24413    -1.34511    -0.92364     0.00000     0.00000     0.00000
  external pressure =       -1.17 kB  Pullay stress =        0.00 kB
 VOLUME and BASIS-vectors are now :
 -----------------------------------------------------------------------------
  energy-cutoff  :      600.00
  volume of cell :      617.16
      direct lattice vectors                 reciprocal lattice vectors
     2.992995230 -3.035783269  0.000000000     0.167056731 -0.164702140  0.000000000
     2.992995230  3.035783269  0.000000000     0.167056731  0.164702140 -0.000000000
     0.000000000  0.000000000 33.961959900    -0.000000000  0.000000000  0.029444708
  length of vectors
     4.263097525  4.263097525 33.961959900     0.234594856  0.234594856  0.029444708

VASP's OUTCAR for polymorph S531, relaxed in r2SCAN+D3(BJ)
  FREE ENERGIE OF THE ION-ELECTRON SYSTEM (eV)
  ---------------------------------------------------
  free  energy   TOTEN  =      -713.39906548 eV
  energy  without entropy=     -713.39906548  energy(sigma->0) =     -713.39906548
 Edisp (eV)   -3.36926
  in kB      -0.81726    -1.12918    -0.89981     0.00000     0.00000     0.00000
  external pressure =       -0.95 kB  Pullay stress =        0.00 kB
 VOLUME and BASIS-vectors are now :
 -----------------------------------------------------------------------------
  energy-cutoff  :      600.00
  volume of cell :      621.43
      direct lattice vectors                 reciprocal lattice vectors
     2.984460177 -3.068269374  0.000000000     0.167534485 -0.162958313  0.000000000
     2.984460177  3.068269374  0.000000000     0.167534485  0.162958313 -0.000000000
     0.000000000  0.000000000 33.931333755    -0.000000000  0.000000000  0.029471285
  length of vectors
     4.280336377  4.280336377 33.931333755     0.233716100  0.233716100  0.029471285

VASP's OUTCAR for polymorph S531, relaxed in r2SCAN+D4
  FREE ENERGIE OF THE ION-ELECTRON SYSTEM (eV)
  ---------------------------------------------------
  free  energy   TOTEN  =      -712.69706892 eV
  energy  without entropy=     -712.69706892  energy(sigma->0) =     -712.69706892
  Edisp (eV):   -2.62433
  in kB      -0.61618    -0.87000    -0.81528     0.00000     0.00000     0.00000
  external pressure =       -0.77 kB  Pullay stress =        0.00 kB
 VOLUME and BASIS-vectors are now :
 -----------------------------------------------------------------------------
  energy-cutoff  :      600.00
  volume of cell :      630.64
      direct lattice vectors                 reciprocal lattice vectors
     2.994467534 -3.083057528  0.000000000     0.166974594 -0.162176669  0.000000000
     2.994467534  3.083057528  0.000000000     0.166974594  0.162176669 -0.000000000
     0.000000000  0.000000000 34.154816093    -0.000000000  0.000000000  0.029278448
  length of vectors
     4.297915720  4.297915720 34.154816093     0.232769815  0.232769815  0.029278448

VASP's OUTCAR for polymorph S531, relaxed in r2SCAN+rVV10
  FREE ENERGIE OF THE ION-ELECTRON SYSTEM (eV)
  ---------------------------------------------------
  free  energy   TOTEN  =      -702.18279908 eV
  energy  without entropy=     -702.18279908  energy(sigma->0) =     -702.18279908
  in kB      -1.07173    -1.28632    -0.85304     0.00000     0.00000     0.00000
  external pressure =       -1.07 kB  Pullay stress =        0.00 kB
 VOLUME and BASIS-vectors are now :
 -----------------------------------------------------------------------------
  energy-cutoff  :      600.00
  volume of cell :      617.10
      direct lattice vectors                 reciprocal lattice vectors
     2.970335014 -3.046249154  0.000000000     0.168331181 -0.164136279  0.000000000
     2.970335014  3.046249154  0.000000000     0.168331181  0.164136279 -0.000000000
     0.000000000  0.000000000 34.100106390    -0.000000000  0.000000000  0.029325422
  length of vectors
     4.254706101  4.254706101 34.100106390     0.235108708  0.235108708  0.029325422

VASP's OUTCAR for polymorph S575, relaxed in r2SCAN+D3(BJ)
  FREE ENERGIE OF THE ION-ELECTRON SYSTEM (eV)
  ---------------------------------------------------
  free  energy   TOTEN  =     -1426.77145756 eV
  energy  without entropy=    -1426.77145756  energy(sigma->0) =    -1426.77145756
 Edisp (eV)   -6.63905
  in kB      -4.26747    -1.93470    -0.72121    -0.10726    -0.42076    -0.17535
  external pressure =       -2.31 kB  Pullay stress =        0.00 kB
 VOLUME and BASIS-vectors are now :
 -----------------------------------------------------------------------------
  energy-cutoff  :      600.00
  volume of cell :     1262.68
      direct lattice vectors                 reciprocal lattice vectors
     6.318988921  0.010213242 -0.006179797     0.158282883  0.002052158  0.033778200
    -0.177525777 14.762947323 -0.065030366    -0.000081267  0.067864186  0.029060700
    -2.819178912 -5.811560645 13.563600420     0.000071727  0.000326308  0.073881458
  length of vectors
     6.319000196 14.764157884 15.023091001     0.161859968  0.073824648  0.073882213

VASP's OUTCAR for polymorph S575, relaxed in r2SCAN+D4
  FREE ENERGIE OF THE ION-ELECTRON SYSTEM (eV)
  ---------------------------------------------------
  free  energy   TOTEN  =     -1425.38838749 eV
  energy  without entropy=    -1425.38838749  energy(sigma->0) =    -1425.38838749
  Edisp (eV):   -5.17953
  in kB      -3.82302    -1.88322    -0.65395    -0.07786    -0.47375    -0.19606
  external pressure =       -2.12 kB  Pullay stress =        0.00 kB
 VOLUME and BASIS-vectors are now :
 -----------------------------------------------------------------------------
  energy-cutoff  :      600.00
  volume of cell :     1280.83
      direct lattice vectors                 reciprocal lattice vectors
     6.334115749  0.008760250 -0.006635538     0.157907666  0.002018216  0.033624120
    -0.181677439 14.867471273 -0.039183318    -0.000062955  0.067336071  0.028801504
    -2.825496906 -5.827899689 13.619079892     0.000076755  0.000194715  0.073525646
  length of vectors
     6.334125282 14.868632892 15.080689130     0.161460477  0.073237129  0.073525944

VASP's OUTCAR for polymorph S575, relaxed in r2SCAN+rVV10
  FREE ENERGIE OF THE ION-ELECTRON SYSTEM (eV)
  ---------------------------------------------------
  free  energy   TOTEN  =     -1404.36731373 eV
  energy  without entropy=    -1404.36731373  energy(sigma->0) =    -1404.36731373
  in kB      -0.75851    -0.93031    -0.96943     0.03900     0.04383    -0.02657
  external pressure =       -0.89 kB  Pullay stress =        0.00 kB
 VOLUME and BASIS-vectors are now :
 -----------------------------------------------------------------------------
  energy-cutoff  :      600.00
  volume of cell :     1238.75
      direct lattice vectors                 reciprocal lattice vectors
     5.965540254 -0.006507634  0.000022280     0.167631503  0.002030756  0.032954073
    -0.175501330 15.047610349 -0.034547086     0.000072461  0.066520995  0.028057410
    -2.644932894 -5.823269780 13.813155113    -0.000000089  0.000166368  0.072464876
  length of vectors
     5.965543804 15.048673411 15.222003651     0.170852029  0.072196027  0.072465067

VASP's OUTCAR for polymorph S680, relaxed in r2SCAN+D3(BJ)
  FREE ENERGIE OF THE ION-ELECTRON SYSTEM (eV)
  ---------------------------------------------------
  free  energy   TOTEN  =      -713.35905576 eV
  energy  without entropy=     -713.35905576  energy(sigma->0) =     -713.35905576
 Edisp (eV)   -3.33851
  in kB      -0.93949    -0.90744    -0.91802    -0.14581     0.00279    -0.01509
  external pressure =       -0.92 kB  Pullay stress =        0.00 kB
 VOLUME and BASIS-vectors are now :
 -----------------------------------------------------------------------------
  energy-cutoff  :      600.00
  volume of cell :      628.07
      direct lattice vectors                 reciprocal lattice vectors
     4.275000419  0.006461053 -0.000432795     0.233924449 -0.005135006 -0.014004754
     0.094125498  4.285972546  0.000697041    -0.000352641  0.233327019 -0.000004835
     2.052348824  0.003812223 34.279431362     0.000002961 -0.000004809  0.029171836
  length of vectors
     4.275005323  4.287006037 34.340814853     0.234399550  0.233327285  0.029171836

VASP's OUTCAR for polymorph S680, relaxed in r2SCAN+D4
  FREE ENERGIE OF THE ION-ELECTRON SYSTEM (eV)
  ---------------------------------------------------
  free  energy   TOTEN  =      -712.66667844 eV
  energy  without entropy=     -712.66667844  energy(sigma->0) =     -712.66667844
  Edisp (eV):   -2.60207
  in kB      -0.76842    -0.76472    -0.91309    -0.10501     0.00267    -0.01406
  external pressure =       -0.82 kB  Pullay stress =        0.00 kB
 VOLUME and BASIS-vectors are now :
 -----------------------------------------------------------------------------
  energy-cutoff  :      600.00
  volume of cell :      637.76
      direct lattice vectors                 reciprocal lattice vectors
     4.295717333  0.008192296  0.000095097     0.232800227 -0.005205553 -0.013947346
     0.096285214  4.304396376  0.000606426    -0.000443074  0.232330523  0.000000932
     2.066589123  0.003802735 34.492771669    -0.000000634 -0.000004070  0.028991620
  length of vectors
     4.295725146  4.305473188 34.554624907     0.233275743  0.232330945  0.028991620

VASP's OUTCAR for polymorph S680, relaxed in r2SCAN+rVV10
  FREE ENERGIE OF THE ION-ELECTRON SYSTEM (eV)
  ---------------------------------------------------
  free  energy   TOTEN  =      -702.14365244 eV
  energy  without entropy=     -702.14365244  energy(sigma->0) =     -702.14365244
  in kB      -1.43951    -1.40318    -1.24553    -0.00636     0.00622     0.00580
  external pressure =       -1.36 kB  Pullay stress =        0.00 kB
 VOLUME and BASIS-vectors are now :
 -----------------------------------------------------------------------------
  energy-cutoff  :      600.00
  volume of cell :      623.93
      direct lattice vectors                 reciprocal lattice vectors
     4.250613262  0.007258642 -0.000522426     0.235265985 -0.004411747 -0.013985473
     0.079876380  4.259875930 -0.000092828    -0.000400882  0.234756138  0.000029354
     2.048376249 -0.000810774 34.458385990     0.000003566  0.000000566  0.029020300
  length of vectors
     4.250619492  4.260624741 34.519215097     0.235722593  0.234756483  0.029020300

VASP's OUTCAR for polymorph S685, relaxed in r2SCAN+D3(BJ)
  FREE ENERGIE OF THE ION-ELECTRON SYSTEM (eV)
  ---------------------------------------------------
  free  energy   TOTEN  =      -356.70170369 eV
  energy  without entropy=     -356.70170369  energy(sigma->0) =     -356.70170369
 Edisp (eV)   -1.68190
  in kB      -1.01099    -1.01273    -0.96490    -0.02640    -0.02285    -0.01641
  external pressure =       -1.00 kB  Pullay stress =        0.00 kB
 VOLUME and BASIS-vectors are now :
 -----------------------------------------------------------------------------
  energy-cutoff  :      600.00
  volume of cell :      312.08
      direct lattice vectors                 reciprocal lattice vectors
     6.913396343  0.001557566 -0.008835998     0.144604798 -0.079074902 -0.046727029
     3.326796303  6.089871231 -0.010385028    -0.000090020  0.164185507 -0.041490675
     3.418170459  1.873731023  7.407249357     0.000172371  0.000135862  0.134888970
  length of vectors
     6.913402165  6.939323678  8.370310644     0.171309086  0.169346877  0.134889149

VASP's OUTCAR for polymorph S685, relaxed in r2SCAN+D4
  FREE ENERGIE OF THE ION-ELECTRON SYSTEM (eV)
  ---------------------------------------------------
  free  energy   TOTEN  =      -356.35157838 eV
  energy  without entropy=     -356.35157838  energy(sigma->0) =     -356.35157838
  Edisp (eV):   -1.30062
  in kB      -1.30680    -1.28608    -0.87403    -0.04529     0.06163     0.07728
  external pressure =       -1.16 kB  Pullay stress =        0.00 kB
 VOLUME and BASIS-vectors are now :
 -----------------------------------------------------------------------------
  energy-cutoff  :      600.00
  volume of cell :      319.16
      direct lattice vectors                 reciprocal lattice vectors
     6.991463863  0.014947268 -0.024583591     0.143036647 -0.078723716 -0.046419278
     3.376138362  6.150609585 -0.027732652    -0.000492418  0.162670330 -0.041134927
     3.443559490  1.885189117  7.413861790     0.000472453  0.000347453  0.134574678
  length of vectors
     6.991523061  7.016343607  8.389123114     0.169739964  0.167791421  0.134575956

VASP's OUTCAR for polymorph S685, relaxed in r2SCAN+rVV10
  FREE ENERGIE OF THE ION-ELECTRON SYSTEM (eV)
  ---------------------------------------------------
  free  energy   TOTEN  =      -351.06127451 eV
  energy  without entropy=     -351.06127451  energy(sigma->0) =     -351.06127451
  in kB      -1.17890    -1.14616    -1.08792    -0.02281    -0.00693    -0.00729
  external pressure =       -1.14 kB  Pullay stress =        0.00 kB
 VOLUME and BASIS-vectors are now :
 -----------------------------------------------------------------------------
  energy-cutoff  :      600.00
  volume of cell :      310.03
      direct lattice vectors                 reciprocal lattice vectors
     6.889340718  0.026790969  0.058281484     0.145845485 -0.078524858 -0.045906194
     3.290050199  6.079647622  0.053053911    -0.000295188  0.165000346 -0.040954193
     3.345359120  1.856001465  7.453531766    -0.001138310 -0.000560455  0.134815050
  length of vectors
     6.889639324  6.912984901  8.378025117     0.171884954  0.170007198  0.134821021

VASP's OUTCAR for polymorph S686, relaxed in r2SCAN+D3(BJ)
  FREE ENERGIE OF THE ION-ELECTRON SYSTEM (eV)
  ---------------------------------------------------
  free  energy   TOTEN  =     -1426.66435557 eV
  energy  without entropy=    -1426.66435557  energy(sigma->0) =    -1426.66435557
 Edisp (eV)   -6.65515
  in kB      -0.76568    -0.83572    -0.75253     0.00651     0.12931     0.08314
  external pressure =       -0.78 kB  Pullay stress =        0.00 kB
 VOLUME and BASIS-vectors are now :
 -----------------------------------------------------------------------------
  energy-cutoff  :      600.00
  volume of cell :     1259.41
      direct lattice vectors                 reciprocal lattice vectors
     9.452685684  0.003897605  0.000540533     0.105786271  0.007055910  0.015032011
    -0.663430863  9.956930779 -0.004878438    -0.000042957  0.100442903  0.026962375
    -1.661939629 -3.592972153 13.382247054    -0.000004289  0.000036331  0.074735088
  length of vectors
     9.452686503  9.979009713 13.955501726     0.107081663  0.103998790  0.074735097

VASP's OUTCAR for polymorph S686, relaxed in r2SCAN+D4
  FREE ENERGIE OF THE ION-ELECTRON SYSTEM (eV)
  ---------------------------------------------------
  free  energy   TOTEN  =     -1425.28426133 eV
  energy  without entropy=    -1425.28426133  energy(sigma->0) =    -1425.28426133
  Edisp (eV):   -5.18071
  in kB      -0.74646    -0.73663    -0.74060     0.01124     0.11241     0.05911
  external pressure =       -0.74 kB  Pullay stress =        0.00 kB
 VOLUME and BASIS-vectors are now :
 -----------------------------------------------------------------------------
  energy-cutoff  :      600.00
  volume of cell :     1280.08
      direct lattice vectors                 reciprocal lattice vectors
     9.482827046 -0.000078006 -0.002214174     0.105457333  0.007058257  0.014948377
    -0.669736694 10.012558456 -0.002847212     0.000007065  0.099882650  0.026740707
    -1.669666539 -3.609708163 13.483525664     0.000017319  0.000022251  0.074172680
  length of vectors
     9.482827305 10.034933093 14.057853453     0.106745127  0.103400238  0.074172685

VASP's OUTCAR for polymorph S686, relaxed in r2SCAN+rVV10
  FREE ENERGIE OF THE ION-ELECTRON SYSTEM (eV)
  ---------------------------------------------------
  free  energy   TOTEN  =     -1404.15382761 eV
  energy  without entropy=    -1404.15382761  energy(sigma->0) =    -1404.15382761
  in kB      -1.11286    -1.17113    -0.92015     0.01484     0.06275     0.07807
  external pressure =       -1.07 kB  Pullay stress =        0.00 kB
 VOLUME and BASIS-vectors are now :
 -----------------------------------------------------------------------------
  energy-cutoff  :      600.00
  volume of cell :     1250.42
      direct lattice vectors                 reciprocal lattice vectors
     9.410091896 -0.038964442  0.003762577     0.106290693  0.006715122  0.015005501
    -0.623574067  9.890274562 -0.008948551     0.000408193  0.101159328  0.026707162
    -1.673820859 -3.541942865 13.441480732    -0.000029481  0.000065466  0.074410145
  length of vectors
     9.410173318  9.909917033 14.000729973     0.107554495  0.104626234  0.074410180

VASP's OUTCAR for AuCl3, relaxed in r2SCAN+D3(BJ)
  FREE ENERGIE OF THE ION-ELECTRON SYSTEM (eV)
  ---------------------------------------------------
  free  energy   TOTEN  =      -280.20940848 eV
  energy  without entropy=     -280.20940848  energy(sigma->0) =     -280.20940848
 Edisp (eV)   -1.73697
  in kB      -0.82930    -0.87515    -0.90875     0.00000     0.00000    -0.02535
  external pressure =       -0.87 kB  Pullay stress =        0.00 kB
 VOLUME and BASIS-vectors are now :
 -----------------------------------------------------------------------------
  energy-cutoff  :      600.00
  volume of cell :      417.68
      direct lattice vectors                 reciprocal lattice vectors
    -2.417902340  0.000000000  5.861461246     0.000385882  0.000000000  0.170765102
     6.476160959  0.000000000 -0.014634330     0.154556539  0.000000000  0.063755880
     0.000000000 11.013575049  0.000000000     0.000000000  0.090797039  0.000000000
  length of vectors
     6.340581965  6.476177494 11.013575049     0.170765538  0.167190119  0.090797039

VASP's OUTCAR for AuCl3, relaxed in r2SCAN+D4
  FREE ENERGIE OF THE ION-ELECTRON SYSTEM (eV)
  ---------------------------------------------------
  free  energy   TOTEN  =      -279.93837698 eV
  energy  without entropy=     -279.93837698  energy(sigma->0) =     -279.93837698
  Edisp (eV):   -1.43745
  in kB      -0.29205    -0.84548    -0.49049     0.00000     0.00000    -0.20285
  external pressure =       -0.54 kB  Pullay stress =        0.00 kB
 VOLUME and BASIS-vectors are now :
 -----------------------------------------------------------------------------
  energy-cutoff  :      600.00
  volume of cell :      425.45
      direct lattice vectors                 reciprocal lattice vectors
    -2.454831608 -0.000000000  5.919962110     0.001033783 -0.000000000  0.169348679
     6.514499657  0.000000000 -0.039767532     0.153893287 -0.000000000  0.063814953
     0.000000000 11.059729423  0.000000000     0.000000000  0.090418125  0.000000000
  length of vectors
     6.408755699  6.514621035 11.059729423     0.169351834  0.166599796  0.090418125

VASP's OUTCAR for AuCl3, relaxed in r2SCAN+rVV10
  FREE ENERGIE OF THE ION-ELECTRON SYSTEM (eV)
  ---------------------------------------------------
  free  energy   TOTEN  =      -273.58695776 eV
  energy  without entropy=     -273.58695776  energy(sigma->0) =     -273.58695776
  in kB      -0.73112    -0.59487    -0.77120     0.00000     0.00000     0.00497
  external pressure =       -0.70 kB  Pullay stress =        0.00 kB
 VOLUME and BASIS-vectors are now :
 -----------------------------------------------------------------------------
  energy-cutoff  :      600.00
  volume of cell :      410.29
      direct lattice vectors                 reciprocal lattice vectors
    -2.395235659 -0.000000000  5.823287692    -0.000013061  0.000000000  0.171718927
     6.449510129  0.000000000  0.000490556     0.155045685 -0.000000000  0.063773417
     0.000000000 10.923992027  0.000000000    -0.000000000  0.091541627  0.000000000
  length of vectors
     6.296652555  6.449510148 10.923992027     0.171718928  0.167649077  0.091541627

VASP's OUTCAR for Au, relaxed in r2SCAN+D3(BJ)
  FREE ENERGIE OF THE ION-ELECTRON SYSTEM (eV)
  ---------------------------------------------------
  free  energy   TOTEN  =       -50.19988964 eV
  energy  without entropy=      -50.19871624  energy(sigma->0) =      -50.19930294
 Edisp (eV)   -0.31225
  in kB      -0.00327    -0.00327    -0.00327     0.00000    -0.00000     0.00000
  external pressure =       -0.00 kB  Pullay stress =        0.00 kB
 VOLUME and BASIS-vectors are now :
 -----------------------------------------------------------------------------
  energy-cutoff  :      600.00
  volume of cell :       17.21
      direct lattice vectors                 reciprocal lattice vectors
     0.000000000  2.049155193  2.049155193    -0.244002993  0.244002993  0.244002993
     2.049155193  0.000000000  2.049155193     0.244002993 -0.244002993  0.244002993
     2.049155193  2.049155193  0.000000000     0.244002993  0.244002993 -0.244002993
  length of vectors
     2.897943066  2.897943066  2.897943066     0.422625581  0.422625581  0.422625581

VASP's OUTCAR for Au, relaxed in r2SCAN+D4
  FREE ENERGIE OF THE ION-ELECTRON SYSTEM (eV)
  ---------------------------------------------------
  free  energy   TOTEN  =       -50.11565613 eV
  energy  without entropy=      -50.11439968  energy(sigma->0) =      -50.11502791
  Edisp (eV):   -0.22613
  in kB       0.03911     0.03911     0.03911     0.00000     0.00000    -0.00000
  external pressure =        0.04 kB  Pullay stress =        0.00 kB
 VOLUME and BASIS-vectors are now :
 -----------------------------------------------------------------------------
  energy-cutoff  :      600.00
  volume of cell :       17.33
      direct lattice vectors                 reciprocal lattice vectors
    -0.000000000  2.053961298  2.053961298    -0.243432045  0.243432045  0.243432045
     2.053961298  0.000000000  2.053961298     0.243432045 -0.243432045  0.243432045
     2.053961298  2.053961298  0.000000000     0.243432045  0.243432045 -0.243432045
  length of vectors
     2.904739924  2.904739924  2.904739924     0.421636671  0.421636671  0.421636671

VASP's OUTCAR for Au, relaxed in r2SCAN+rVV10
  FREE ENERGIE OF THE ION-ELECTRON SYSTEM (eV)
  ---------------------------------------------------
  free  energy   TOTEN  =       -49.42732936 eV
  energy  without entropy=      -49.42616346  energy(sigma->0) =      -49.42674641
  in kB      -0.28778    -0.28778    -0.28778    -0.00000    -0.00000     0.00000
  external pressure =       -0.29 kB  Pullay stress =        0.00 kB
 VOLUME and BASIS-vectors are now :
 -----------------------------------------------------------------------------
  energy-cutoff  :      600.00
  volume of cell :       17.27
      direct lattice vectors                 reciprocal lattice vectors
    -0.000000000  2.051378675  2.051378675    -0.243738519  0.243738519  0.243738519
     2.051378675  0.000000000  2.051378675     0.243738519 -0.243738519  0.243738519
     2.051378675  2.051378675  0.000000000     0.243738519  0.243738519 -0.243738519
  length of vectors
     2.901087544  2.901087544  2.901087544     0.422167498  0.422167498  0.422167498

VASP's OUTCAR for AuI3, relaxed in r2SCAN+D3(BJ)
  FREE ENERGIE OF THE ION-ELECTRON SYSTEM (eV)
  ---------------------------------------------------
  free  energy   TOTEN  =      -996.08658789 eV
  energy  without entropy=     -996.08658789  energy(sigma->0) =     -996.08658789
 Edisp (eV)   -5.01984
  in kB      -0.40342     0.45350     0.10915     0.00000     0.00000    -0.00503
  external pressure =        0.05 kB  Pullay stress =        0.00 kB
 VOLUME and BASIS-vectors are now :
 -----------------------------------------------------------------------------
  energy-cutoff  :      600.00
  volume of cell :     1206.39
      direct lattice vectors                 reciprocal lattice vectors
    -7.257257741 -0.000000000  0.004757386    -0.137759410  0.000000000  0.051384105
    -2.822254476 -0.000000000 -7.566388713    -0.000086617 -0.000000000 -0.132131137
     0.000000000-21.964438516  0.000000000     0.000000000 -0.045528139  0.000000000
  length of vectors
     7.257259300  8.075602670 21.964438516     0.147030546  0.132131166  0.045528139

VASP's OUTCAR for AuI3, relaxed in r2SCAN+D4
  FREE ENERGIE OF THE ION-ELECTRON SYSTEM (eV)
  ---------------------------------------------------
  free  energy   TOTEN  =      -995.11274876 eV
  energy  without entropy=     -995.11274876  energy(sigma->0) =     -995.11274876
  Edisp (eV):   -3.97372
  in kB      -0.00852     0.21536     0.01315     0.00000     0.00000    -0.01058
  external pressure =        0.07 kB  Pullay stress =        0.00 kB
 VOLUME and BASIS-vectors are now :
 -----------------------------------------------------------------------------
  energy-cutoff  :      600.00
  volume of cell :     1224.51
      direct lattice vectors                 reciprocal lattice vectors
    -7.271435616  0.000000000 -0.002367553    -0.137541029  0.000000000  0.050997540
    -2.835142748  0.000000000 -7.646416831     0.000042587  0.000000000 -0.130796000
     0.000000000-22.026035387  0.000000000     0.000000000 -0.045400817  0.000000000
  length of vectors
     7.271436002  8.155104214 22.026035387     0.146691117  0.130796007  0.045400817

VASP's OUTCAR for AuI3, relaxed in r2SCAN+rVV10
  FREE ENERGIE OF THE ION-ELECTRON SYSTEM (eV)
  ---------------------------------------------------
  free  energy   TOTEN  =      -981.26209854 eV
  energy  without entropy=     -981.26209854  energy(sigma->0) =     -981.26209854
  in kB      -0.34496     0.60724     0.14435     0.00000     0.00000    -0.01887
  external pressure =        0.14 kB  Pullay stress =        0.00 kB
 VOLUME and BASIS-vectors are now :
 -----------------------------------------------------------------------------
  energy-cutoff  :      600.00
  volume of cell :     1194.96
      direct lattice vectors                 reciprocal lattice vectors
    -7.254528491  0.000000000  0.009945939    -0.137773453  0.000000000  0.052137590
    -2.836389662  0.000000000 -7.495152669    -0.000182823  0.000000000 -0.133350378
    -0.000000000-21.965396883  0.000000000    -0.000000000 -0.045526152  0.000000000
  length of vectors
     7.254535309  8.013889183 21.965396883     0.147308699  0.133350503  0.045526152

VASP's OUTCAR for I, relaxed in r2SCAN+D3(BJ)
  FREE ENERGIE OF THE ION-ELECTRON SYSTEM (eV)
  ---------------------------------------------------
  free  energy   TOTEN  =       -98.80497244 eV
  energy  without entropy=      -98.80497244  energy(sigma->0) =      -98.80497244
 Edisp (eV)   -0.59128
  in kB      -0.00054    -0.04780    -0.86647     0.00000     0.00000     0.00000
  external pressure =       -0.30 kB  Pullay stress =        0.00 kB
 VOLUME and BASIS-vectors are now :
 -----------------------------------------------------------------------------
  energy-cutoff  :      600.00
  volume of cell :      166.64
      direct lattice vectors                 reciprocal lattice vectors
     3.726699891 -2.275944243  0.000000000     0.134166961 -0.219689037  0.000000000
     3.726699891  2.275944243  0.000000000     0.134166961  0.219689037 -0.000000000
     0.000000000  0.000000000  9.823224924    -0.000000000  0.000000000  0.101799563
  length of vectors
     4.366716647  4.366716647  9.823224924     0.257418039  0.257418039  0.101799563

VASP's OUTCAR for I, relaxed in r2SCAN+D4
  FREE ENERGIE OF THE ION-ELECTRON SYSTEM (eV)
  ---------------------------------------------------
  free  energy   TOTEN  =       -98.69805007 eV
  energy  without entropy=      -98.69805007  energy(sigma->0) =      -98.69805007
  Edisp (eV):   -0.47808
  in kB       0.06245    -0.05155    -0.73233     0.00000     0.00000     0.00000
  external pressure =       -0.24 kB  Pullay stress =        0.00 kB
 VOLUME and BASIS-vectors are now :
 -----------------------------------------------------------------------------
  energy-cutoff  :      600.00
  volume of cell :      168.64
      direct lattice vectors                 reciprocal lattice vectors
     3.754381857 -2.284445366  0.000000000     0.133177716 -0.218871507  0.000000000
     3.754381857  2.284445366  0.000000000     0.133177716  0.218871507  0.000000000
     0.000000000  0.000000000  9.831236738     0.000000000  0.000000000  0.101716603
  length of vectors
     4.394778010  4.394778010  9.831236738     0.256205075  0.256205075  0.101716603

VASP's OUTCAR for I, relaxed in r2SCAN+rVV10
  FREE ENERGIE OF THE ION-ELECTRON SYSTEM (eV)
  ---------------------------------------------------
  free  energy   TOTEN  =       -97.37520982 eV
  energy  without entropy=      -97.37520982  energy(sigma->0) =      -97.37520982
  in kB      -0.29046    -0.89736    -0.94208     0.00000     0.00000     0.00000
  external pressure =       -0.71 kB  Pullay stress =        0.00 kB
 VOLUME and BASIS-vectors are now :
 -----------------------------------------------------------------------------
  energy-cutoff  :      600.00
  volume of cell :      164.43
      direct lattice vectors                 reciprocal lattice vectors
     3.685445698 -2.285140749  0.000000000     0.135668801 -0.218804903  0.000000000
     3.685445698  2.285140749  0.000000000     0.135668801  0.218804903 -0.000000000
     0.000000000  0.000000000  9.762366930    -0.000000000  0.000000000  0.102434175
  length of vectors
     4.336401531  4.336401531  9.762366930     0.257452149  0.257452149  0.102434175

VASP's OUTCAR for ICl gas, relaxed in r2SCAN+D3(BJ)
  FREE ENERGIE OF THE ION-ELECTRON SYSTEM (eV)
  ---------------------------------------------------
  free  energy   TOTEN  =       -30.49311786 eV
  energy  without entropy=      -30.49311786  energy(sigma->0) =      -30.49311786
 Edisp (eV)   -0.00996
  in kB      -0.01098    -0.01004    -0.00486     0.00119    -0.00475    -0.00292
  external pressure =       -0.01 kB  Pullay stress =        0.00 kB
 VOLUME and BASIS-vectors are now :
 -----------------------------------------------------------------------------
  energy-cutoff  :      600.00
  volume of cell :     1909.33
      direct lattice vectors                 reciprocal lattice vectors
    11.791110000 -0.000000000 -0.000000000     0.084809657 -0.000000000 -0.000000000
     0.000000000 11.800100000  0.000000000     0.000000000  0.084745045 -0.000000000
     0.000000000  0.000000000 13.722760000     0.000000000 -0.000000000  0.072871638
  length of vectors
    11.791110000 11.800100000 13.722760000     0.084809657  0.084745045  0.072871638

VASP's OUTCAR for ICl gas, relaxed in r2SCAN+D4
  FREE ENERGIE OF THE ION-ELECTRON SYSTEM (eV)
  ---------------------------------------------------
  free  energy   TOTEN  =       -30.49165336 eV
  energy  without entropy=      -30.49165336  energy(sigma->0) =      -30.49165336
  Edisp (eV):   -0.00849
  in kB      -0.01087    -0.00994    -0.00487     0.00121    -0.00481    -0.00296
  external pressure =       -0.01 kB  Pullay stress =        0.00 kB
 VOLUME and BASIS-vectors are now :
 -----------------------------------------------------------------------------
  energy-cutoff  :      600.00
  volume of cell :     1909.33
      direct lattice vectors                 reciprocal lattice vectors
    11.791110000 -0.000000000 -0.000000000     0.084809657 -0.000000000 -0.000000000
     0.000000000 11.800100000  0.000000000     0.000000000  0.084745045 -0.000000000
     0.000000000  0.000000000 13.722760000     0.000000000 -0.000000000  0.072871638
  length of vectors
    11.791110000 11.800100000 13.722760000     0.084809657  0.084745045  0.072871638

VASP's OUTCAR for ICl gas, relaxed in r2SCAN+rVV10
  FREE ENERGIE OF THE ION-ELECTRON SYSTEM (eV)
  ---------------------------------------------------
  free  energy   TOTEN  =       -29.79739062 eV
  energy  without entropy=      -29.79739062  energy(sigma->0) =      -29.79739062
  in kB      -0.01206    -0.01242    -0.01952    -0.00006     0.00065     0.00039
  external pressure =       -0.01 kB  Pullay stress =        0.00 kB
 VOLUME and BASIS-vectors are now :
 -----------------------------------------------------------------------------
  energy-cutoff  :      600.00
  volume of cell :     1909.33
      direct lattice vectors                 reciprocal lattice vectors
    11.791110000 -0.000000000  0.000000000     0.084809657 -0.000000000 -0.000000000
     0.000000000 11.800100000 -0.000000000     0.000000000  0.084745045  0.000000000
     0.000000000 -0.000000000 13.722760000     0.000000000  0.000000000  0.072871638
  length of vectors
    11.791110000 11.800100000 13.722760000     0.084809657  0.084745045  0.072871638

VASP's OUTCAR for I2 gas, relaxed in r2SCAN+D3(BJ)
  FREE ENERGIE OF THE ION-ELECTRON SYSTEM (eV)
  ---------------------------------------------------
  free  energy   TOTEN  =       -48.65975807 eV
  energy  without entropy=      -48.65975807  energy(sigma->0) =      -48.65975807
 Edisp (eV)   -0.01317
  in kB      -0.01314    -0.01309    -0.01489    -0.00034    -0.00037     0.00022
  external pressure =       -0.01 kB  Pullay stress =        0.00 kB
 VOLUME and BASIS-vectors are now :
 -----------------------------------------------------------------------------
  energy-cutoff  :      600.00
  volume of cell :     2071.44
      direct lattice vectors                 reciprocal lattice vectors
    12.469020000 -0.000000000 -0.000000000     0.080198765 -0.000000000 -0.000000000
     0.000000000 12.661640000 -0.000000000     0.000000000  0.078978710  0.000000000
     0.000000000 -0.000000000 13.120460000     0.000000000  0.000000000  0.076216840
  length of vectors
    12.469020000 12.661640000 13.120460000     0.080198765  0.078978710  0.076216840

VASP's OUTCAR for I2 gas, relaxed in r2SCAN+D4
  FREE ENERGIE OF THE ION-ELECTRON SYSTEM (eV)
  ---------------------------------------------------
  free  energy   TOTEN  =       -48.65735174 eV
  energy  without entropy=      -48.65735174  energy(sigma->0) =      -48.65735174
  Edisp (eV):   -0.01076
  in kB      -0.01301    -0.01302    -0.01494    -0.00035    -0.00041     0.00024
  external pressure =       -0.01 kB  Pullay stress =        0.00 kB
 VOLUME and BASIS-vectors are now :
 -----------------------------------------------------------------------------
  energy-cutoff  :      600.00
  volume of cell :     2071.44
      direct lattice vectors                 reciprocal lattice vectors
    12.469020000  0.000000000  0.000000000     0.080198765 -0.000000000 -0.000000000
     0.000000000 12.661640000 -0.000000000     0.000000000  0.078978710  0.000000000
     0.000000000 -0.000000000 13.120460000     0.000000000  0.000000000  0.076216840
  length of vectors
    12.469020000 12.661640000 13.120460000     0.080198765  0.078978710  0.076216840

VASP's OUTCAR for I2 gas, relaxed in r2SCAN+rVV10
  FREE ENERGIE OF THE ION-ELECTRON SYSTEM (eV)
  ---------------------------------------------------
  free  energy   TOTEN  =       -47.90329408 eV
  energy  without entropy=      -47.90329408  energy(sigma->0) =      -47.90329408
  in kB      -0.01284    -0.01298    -0.01533    -0.00009     0.00024    -0.00017
  external pressure =       -0.01 kB  Pullay stress =        0.00 kB
 VOLUME and BASIS-vectors are now :
 -----------------------------------------------------------------------------
  energy-cutoff  :      600.00
  volume of cell :     2071.44
      direct lattice vectors                 reciprocal lattice vectors
    12.469020000 -0.000000000 -0.000000000     0.080198765 -0.000000000 -0.000000000
     0.000000000 12.661640000 -0.000000000     0.000000000  0.078978710 -0.000000000
     0.000000000  0.000000000 13.120460000     0.000000000  0.000000000  0.076216840
  length of vectors
    12.469020000 12.661640000 13.120460000     0.080198765  0.078978710  0.076216840
